# A shear to the peak of the stress for S1: MnAsTe4F

Its self-consistent runs, the preliminary ones and those for corrections included. Energies and band edges depend on the cutoff and k-points, and different programs and functionals share no zero
| Program | Functional | Cutoff (eV) | Cell | Å³/atom | k-points | Energy (eV) | Pressure (GPa) | Largest force (eV/Å) |
| --- | --- | --- | --- | --- | --- | --- | --- | --- |
| Our DFT code | r2scan+rvv10 (spin) | 500 | Mn4As4Te16F4 | 26.613 | 31 | −150194.77305 | −0.164 | 0.0019 |
| Our DFT code | r2scan+rvv10 (spin) | 500 | Mn4As4Te16F4 | 26.880 | 31 | −150194.75570 | −0.424 | 0.0012 |
| Our DFT code | r2scan+rvv10 (spin) | 500 | Mn4As4Te16F4 | 26.880 | 31 | −150194.73452 | −0.579 | 0.0012 |
| Our DFT code | r2scan+rvv10 (spin) | 500 | Mn4As4Te16F4 | 26.880 | 31 | −150194.76519 | −0.362 | 0.0009 |
| Our DFT code | r2scan+rvv10 (spin) | 500 | Mn4As4Te16F4 | 26.613 | 31 | −150194.76758 | −0.155 | 0.0005 |
| Our DFT code | r2scan+rvv10 (spin) | 500 | Mn4As4Te16F4 | 26.613 | 31 | −150194.77081 | −0.162 | 0.0016 |
| Our DFT code | r2scan+rvv10 (spin) | 500 | Mn4As4Te16F4 | 26.517 | 31 | −150194.77708 | 0.011 | 0.0011 |
| Our DFT code | r2scan+rvv10 (spin) | 500 | Mn4As4Te16F4 | 26.524 | 31 | −150194.77710 | −0.001 | 0.0020 |
| Our DFT code | r2scan+rvv10 (spin) | 500 | Mn4As4Te16F4 | 26.256 | 31 | −150194.67297 | 0.613 | 0.0020 |
| Our DFT code | r2scan+rvv10 (spin) | 500 | Mn4As4Te16F4 | 26.761 | 31 | −150194.70068 | −0.044 | 0.0022 |
| Our DFT code | r2scan+rvv10 (spin) | 500 | Mn4As4Te16F4 | 26.724 | 31 | −150194.70163 | −0.002 | 0.0022 |
| Our DFT code | r2scan+rvv10 (spin) | 500 | Mn4As4Te16F4 | 26.720 | 31 | −150194.70171 | 0.001 | 0.0022 |
| Our DFT code | r2scan+rvv10 (spin) | 500 | Mn4As4Te16F4 | 26.978 | 31 | −150194.48961 | 0.072 | 0.0008 |
| Our DFT code | r2scan+rvv10 (spin) | 500 | Mn4As4Te16F4 | 26.978 | 50 | −150194.48345 | 0.087 | 0.0012 |
| Our DFT code | r2scan+rvv10 (spin) | 500 | Mn4As4Te16F4 | 27.070 | 50 | −150194.48456 | 0.004 | 0.0015 |
| Our DFT code | r2scan+rvv10 (spin) | 500 | Mn4As4Te16F4 | 27.073 | 50 | −150194.48481 | 0.001 | 0.0007 |
| Our DFT code | r2scan+rvv10 (spin) | 500 | Mn4As4Te16F4 | 27.423 | 50 | −150194.19903 | 0.058 | 0.0015 |
| Our DFT code | r2scan+rvv10 (spin) | 500 | Mn4As4Te16F4 | 27.487 | 50 | −150194.19975 | 0.021 | 0.0007 |
| Our DFT code | r2scan+rvv10 (spin) | 500 | Mn4As4Te16F4 | 27.518 | 50 | −150194.20000 | −0.001 | 0.0012 |
| Our DFT code | r2scan+rvv10 (spin) | 500 | Mn4As4Te16F4 | 27.958 | 50 | −150193.95476 | 0.090 | 0.0008 |
| Our DFT code | r2scan+rvv10 (spin) | 500 | Mn4As4Te16F4 | 28.102 | 50 | −150193.95895 | 0.027 | 0.0021 |
| Our DFT code | r2scan+rvv10 (spin) | 500 | Mn4As4Te16F4 | 28.135 | 50 | −150193.95949 | 0.000 | 0.0010 |
| Our DFT code | r2scan+rvv10 (spin) | 500 | Mn4As4Te16F4 | 28.290 | 50 | −150193.96271 | −0.130 | 0.0020 |
| Our DFT code | r2scan+rvv10 (spin) | 500 | Mn4As4Te16F4 | 28.616 | 50 | −150193.97280 | −0.400 | 0.0015 |
| Our DFT code | r2scan+rvv10 (spin) | 500 | Mn4As4Te16F4 | 28.936 | 50 | −150193.98281 | −0.671 | 0.0017 |
| Our DFT code | r2scan+rvv10 (spin) | 500 | Mn4As4Te16F4 | 29.202 | 50 | −150193.99210 | −0.908 | 0.0023 |
| Our DFT code | r2scan+rvv10 (spin) | 500 | Mn4As4Te16F4 | 29.350 | 50 | −150194.01128 | −1.072 | 0.0015 |
| Our DFT code | r2scan+rvv10 (spin) | 500 | Mn4As4Te16F4 | 29.375 | 50 | −150194.04542 | −1.164 | 0.0015 |
| Our DFT code | r2scan+rvv10 (spin) | 500 | Mn4As4Te16F4 | 29.265 | 31 | −150194.09986 | −1.176 | 0.0022 |
| Our DFT code | r2scan+rvv10 (spin) | 500 | Mn4As4Te16F4 | 28.962 | 31 | −150194.17686 | −1.069 | 0.0012 |
| Our DFT code | r2scan+rvv10 (spin) | 500 | Mn4As4Te16F4 | 28.286 | 31 | −150194.28597 | −0.688 | 0.0013 |
| Our DFT code | r2scan+rvv10 (spin) | 500 | Mn4As4Te16F4 | 27.175 | 31 | −150194.37440 | 0.171 | 0.0013 |
| Our DFT code | r2scan+rvv10 (spin) | 500 | Mn4As4Te16F4 | 27.296 | 50 | −150194.34695 | −0.010 | 0.0010 |
| Our DFT code | r2scan+rvv10 (spin) | 500 | Mn4As4Te16F4 | 27.282 | 50 | −150194.34736 | −0.006 | 0.0023 |
| Our DFT code | r2scan+rvv10 (spin) | 500 | Mn4As4Te16F4 | 27.739 | 50 | −150194.06192 | 0.037 | 0.0020 |
| Our DFT code | r2scan+rvv10 (spin) | 500 | Mn4As4Te16F4 | 27.808 | 50 | −150194.06296 | 0.008 | 0.0013 |
| Our DFT code | r2scan+rvv10 (spin) | 500 | Mn4As4Te16F4 | 27.824 | 50 | −150194.06309 | −0.000 | 0.0018 |
| Our DFT code | r2scan+rvv10 (spin) | 500 | Mn4As4Te16F4 | 27.672 | 50 | −150194.12854 | −0.005 | 0.0010 |
